# Phonons of ScH3 in DFT: Sc5Sb2H21

Calculated with VASP (r²SCAN+rVV10) and phonopy.

## The displacements

| Run | Atom | Displacement (Å) | Energy above the undisplaced cell (meV) | Restoring force over displacement (eV/Å²) | Electronic steps |
| --- | --- | --- | --- | --- | --- |
| 1 | H 1 | −0.0069 0.0120 0.0145 | 0.93 | 4.925 | 9 |
| 2 | H 1 | −0.0138 0.0000 −0.0145 | 0.44 | 4.421 | 9 |
| 3 | H 1 | −0.0069 −0.0120 0.0145 | 1.31 | 4.135 | 9 |
| 4 | H 10 | −0.0069 0.0120 0.0145 | 1.01 | 4.894 | 9 |
| 5 | H 10 | −0.0138 0.0000 −0.0145 | 1.09 | 5.658 | 9 |
| 6 | H 10 | −0.0069 −0.0120 0.0145 | 1.38 | 2.951 | 8 |
| 7 | H 19 | −0.0069 0.0120 0.0145 | 0.85 | 4.627 | 9 |
| 8 | H 19 | −0.0138 0.0000 −0.0145 | 0.84 | 4.907 | 9 |
| 9 | H 19 | −0.0069 −0.0120 0.0145 | 0.03 | 3.632 | 9 |
| 10 | H 28 | −0.0069 0.0120 0.0145 | 0.49 | 3.311 | 8 |
| 11 | H 28 | −0.0138 0.0000 −0.0145 | 1.68 | 3.972 | 9 |
| 12 | H 28 | −0.0069 −0.0120 0.0145 | 1.59 | 5.879 | 8 |
| 13 | H 37 | −0.0069 0.0120 0.0145 | 0.89 | 4.172 | 9 |
| 14 | H 40 | −0.0069 0.0120 0.0145 | 1.08 | 4.664 | 9 |
| 15 | H 43 | −0.0069 0.0120 0.0145 | 0.92 | 4.338 | 9 |
| 16 | H 46 | −0.0069 0.0120 0.0145 | 0.95 | 4.440 | 9 |
| 17 | H 49 | −0.0069 0.0120 0.0145 | 0.89 | 4.262 | 9 |
| 18 | H 52 | −0.0069 0.0120 0.0145 | 0.99 | 4.555 | 9 |
| 19 | Sc 55 | −0.0069 0.0120 0.0145 | 2.27 | 11.617 | 9 |
| 20 | Sc 55 | −0.0138 0.0000 −0.0145 | 3.68 | 13.444 | 8 |
| 21 | Sc 55 | −0.0069 −0.0120 0.0145 | 3.64 | 12.243 | 10 |
| 22 | Sc 64 | −0.0069 0.0120 0.0145 | 2.90 | 13.031 | 9 |
| 23 | Sc 64 | −0.0138 0.0000 −0.0145 | 1.69 | 12.427 | 9 |
| 24 | Sc 64 | −0.0069 −0.0120 0.0145 | 1.46 | 11.760 | 9 |
| 25 | H 1 | 0.0069 −0.0120 −0.0145 | 1.24 | 4.881 | 10 |
| 26 | H 1 | 0.0138 0.0000 0.0145 | 1.54 | 4.387 | 9 |
| 27 | H 1 | 0.0069 0.0120 −0.0145 | 0.57 | 4.169 | 10 |
| 28 | H 10 | 0.0069 −0.0120 −0.0145 | 1.19 | 4.992 | 9 |
| 29 | H 10 | 0.0138 0.0000 0.0145 | 1.37 | 5.528 | 9 |
| 30 | H 10 | 0.0069 0.0120 −0.0145 | 0.02 | 2.944 | 9 |
| 31 | H 19 | 0.0069 −0.0120 −0.0145 | 1.22 | 4.655 | 9 |
| 32 | H 19 | 0.0138 0.0000 0.0145 | 1.34 | 4.936 | 9 |
| 33 | H 19 | 0.0069 0.0120 −0.0145 | 1.63 | 3.604 | 9 |
| 34 | H 28 | 0.0069 −0.0120 −0.0145 | 1.05 | 3.323 | 9 |
| 35 | H 28 | 0.0138 0.0000 0.0145 | 0.14 | 4.056 | 9 |
| 36 | H 28 | 0.0069 0.0120 −0.0145 | 0.95 | 5.744 | 9 |
| 37 | H 37 | 0.0069 −0.0120 −0.0145 | 1.01 | 4.257 | 9 |
| 38 | H 40 | 0.0069 −0.0120 −0.0145 | 0.96 | 4.453 | 9 |
| 39 | H 43 | 0.0069 −0.0120 −0.0145 | 1.07 | 4.519 | 9 |
| 40 | H 46 | 0.0069 −0.0120 −0.0145 | 1.04 | 4.425 | 9 |
| 41 | H 49 | 0.0069 −0.0120 −0.0145 | 1.01 | 4.158 | 9 |
| 42 | H 52 | 0.0069 −0.0120 −0.0145 | 1.05 | 4.560 | 9 |
| 43 | Sc 55 | 0.0069 −0.0120 −0.0145 | 2.56 | 11.445 | 9 |
| 44 | Sc 55 | 0.0138 0.0000 0.0145 | 1.89 | 13.293 | 8 |
| 45 | Sc 55 | 0.0069 0.0120 −0.0145 | 1.45 | 12.138 | 9 |
| 46 | Sc 64 | 0.0069 −0.0120 −0.0145 | 2.51 | 12.915 | 9 |
| 47 | Sc 64 | 0.0138 0.0000 0.0145 | 3.53 | 12.513 | 9 |
| 48 | Sc 64 | 0.0069 0.0120 −0.0145 | 3.50 | 11.960 | 9 |

## The run that the report quotes

```
DAV:   2    -0.473938519611E+03    0.29384E-01   -0.41256E-01  5304   0.557E+00    0.102E+00
DAV:   3    -0.473937035276E+03    0.14843E-02   -0.16815E-01  5440   0.168E+00    0.361E-01
DAV:   4    -0.473936504528E+03    0.53075E-03   -0.86906E-03  5480   0.755E-01    0.219E-01
DAV:   5    -0.473937721592E+03   -0.12171E-02   -0.59508E-03  5248   0.338E-01    0.929E-02
DAV:   6    -0.473937354877E+03    0.36671E-03   -0.99467E-04  5432   0.239E-01    0.200E-02
DAV:   7    -0.473937369118E+03   -0.14240E-04   -0.35455E-04  5480   0.701E-02    0.148E-02
DAV:   8    -0.473937367152E+03    0.19658E-05   -0.14183E-05  4080   0.278E-02
   1 F= -.47393737E+03 E0= -.47393737E+03  d E =-.195819E-21
```

```
  FREE ENERGIE OF THE ION-ELECTRON SYSTEM (eV)
  ---------------------------------------------------
  free  energy   TOTEN  =      -473.93736715 eV

  energy  without entropy=     -473.93736715  energy(sigma->0) =     -473.93736715
 POSITION                                       TOTAL-FORCE (eV/Angst)
 -----------------------------------------------------------------------------------
     -6.68063     -1.90802      5.55972        -0.026500      0.022145     -0.030016
     -6.68063     -1.90802     -0.51781        -0.019773      0.022741     -0.015317
     -3.78423      3.10870      5.55972        -0.021730      0.022405     -0.017846
     -4.10488     -3.29382      5.55972         0.014442      0.018164     -0.038147
     -7.00128      1.72289      5.55972         0.029593      0.007025     -0.017978
     -7.00128      1.72289     -0.51781         0.031259      0.008994     -0.016151
     -3.69650      0.18513     -0.51781        -0.008691     -0.028536     -0.018141
     -9.48929      0.18513      5.55972        -0.006347     -0.030733     -0.016789
     -3.69650      0.18513      5.55972        -0.006897     -0.018176     -0.018598
     -7.88910     -0.18513      2.52095         0.009844      0.030254     -0.015285
     -2.09630     -0.18513      2.52095         0.006159      0.032370     -0.017796
     -7.88910     -0.18513      8.59848         0.006530      0.031405     -0.017812
     -7.80137     -3.10870      2.52095         0.025537     -0.020951     -0.015615
     -4.90497      1.90802      8.59848         0.023190     -0.022596     -0.017947
     -4.90497      1.90802      2.52095         0.023576     -0.022465     -0.017587
     -4.58432     -1.72289      8.59848        -0.031850     -0.009830     -0.014857
     -4.58432     -1.72289      2.52095        -0.036257     -0.012023     -0.036183
     -7.48072      3.29382      2.52095        -0.031179     -0.009549     -0.016978
     -4.87327     -1.49548      6.62598        -0.040579     -0.028767     -0.006924
     -4.87327     -1.49548      0.54845        -0.036263     -0.025728      0.018502
     -7.76967      3.52123      0.54845        -0.035329     -0.025656      0.017406
     -7.54769     -0.04860      0.54845        -0.003044      0.043029      0.018808
     -1.75489     -0.04860      0.54845        -0.006112      0.041748      0.016883
     -7.54769     -0.04860      6.62598        -0.003540      0.043741      0.015534
     -7.85384     -3.47263      0.54845         0.041758     -0.017906      0.018183
     -4.95744      1.54408      6.62598         0.037463     -0.017366      0.016820
     -4.95744      1.54408      0.54845         0.041246     -0.017423      0.015823
     -3.81593     -3.52123      3.58721         0.033044      0.021557      0.009274
     -6.71233      1.49548      3.58721         0.037746      0.024244      0.017593
     -6.71233      1.49548     -2.49032         0.040791      0.024362      0.018026
     -4.03791      0.04860     -2.49032         0.001718     -0.044598      0.017381
     -9.83071      0.04860      3.58721         0.003895     -0.045330      0.018177
     -4.03791      0.04860      3.58721        -0.004370     -0.041441      0.008655
     -6.62816     -1.54408      3.58721        -0.074977      0.023257     -0.010609
     -6.62816     -1.54408     -2.49032        -0.038532      0.021055      0.016989
     -3.73176      3.47263      3.58721        -0.041833      0.020989      0.016744
     -8.68920     -1.67224      4.51412         0.001834     -0.000214      0.002647
     -2.89640     -1.67224      4.51412        -0.037606      0.002305     -0.002262
     -5.79280      3.34448      4.51412        -0.000530     -0.000010      0.004456
     -8.68920     -1.67224      1.14109         0.003262     -0.000219     -0.001314
     -2.89640     -1.67224      1.14109        -0.001655     -0.000127     -0.001791
     -5.79280      3.34448      1.14109        -0.000299     -0.000143     -0.003401
     -5.79280      0.00000     11.02034        -0.000430     -0.001088      0.003265
     -5.79280      0.00000      4.94281        -0.013417      0.004663     -0.000935
     -5.79280      0.00000     -1.13472         0.003341      0.001854      0.004161
     -5.79280      0.00000      7.98157        -0.001976      0.001040      0.002407
     -5.79280     -0.00000      1.90404         0.001222     -0.001913      0.003951
     -5.79280      0.00000     -4.17349         0.001025     -0.000985      0.002570
     -5.79280     -3.34448      1.47536         0.000316      0.001006      0.004755
     -8.68920      1.67224      1.47536         0.001024      0.000808      0.005065
     -2.89640      1.67224      1.47536        -0.001879     -0.001846      0.004279
     -5.79280     -3.34448      4.17985        -0.025039     -0.022184     -0.009978
     -8.68920      1.67224      4.17985         0.003206     -0.001068      0.002515
     -2.89640      1.67224      4.17985        -0.000430      0.001367      0.000461
     -4.88048     -1.68537      4.55500         0.276779      0.042338      0.168287
     -4.86668     -1.68537     -1.50805         0.063200      0.050815     -0.002487
     -7.76308      3.33134     -1.50805         0.064096      0.051827     -0.003430
     -1.92264      0.04065     -1.50805         0.022257     -0.080088      0.000973
     -7.71543      0.04065      4.56948        -0.008957     -0.063931      0.001112
     -7.71543      0.04065     -1.50805        -0.005042     -0.095087      0.001994
     -4.79628      1.64473     -1.50805        -0.102312      0.011111     -0.001228
     -7.69268     -3.37198     -1.50805        -0.097328      0.044112     -0.000163
     -4.79628      1.64473      4.56948        -0.070246      0.029136      0.000443
     -3.82252     -3.33134      7.60824        -0.070278     -0.038138     -0.014651
     -6.71892      1.68537      7.60824        -0.057926     -0.058066     -0.004090
     -6.71892      1.68537      1.53071        -0.066196     -0.047398     -0.004312
     -3.87016     -0.04065      7.60824        -0.015591      0.071748     -0.015993
     -3.87016     -0.04065      1.53071        -0.004719      0.089385     -0.004686
     -9.66296     -0.04065      7.60824        -0.012989      0.078849     -0.004355
     -6.78932     -1.64473      1.53071         0.059251     -0.031581     -0.021711
     -3.89292      3.37198      7.60824         0.074834     -0.029951     -0.001948
     -6.78932     -1.64473      7.60824         0.085211     -0.028737      0.001179
 -----------------------------------------------------------------------------------
    total drift:                               -0.001186      0.000183      0.011022
```

## Frequencies at the wave vectors that the supercell holds, in THz

(−0.333, −0.333, 0.333): 4.16 4.21 5.12 5.16 5.44 5.50 5.86 5.87 5.97 6.90 6.98 6.98 8.45 8.66 8.75 9.13 9.13 9.27 14.02 14.24 16.69 16.69 16.92 18.41 19.57 20.21 20.49 20.60 22.26 22.30 23.80 23.84 25.54 25.67 25.67 26.83 28.43 29.08 29.29 29.80 30.88 31.02 32.65 32.81 32.86 32.95 33.04 33.44 35.89 36.50 36.69 37.17 37.78 37.89 39.02 39.10 39.35 40.19 40.26 40.32 41.37 41.40 41.75 41.76 41.76 41.93 43.80 43.85 44.36 44.37 44.39 44.59

Further known sources of error: the phonons' missing dipole–dipole term.
